# A comparison of magnetic orders under pressure for F1: Li4Fe2SnBr14

Its self-consistent runs. A gap that is reported also takes in k-points off these meshes
| Program | Functional | Cutoff (eV) | Cell | Å³/atom | k-points | Energy (eV) | Band edges on its mesh (eV) | Pressure (GPa) | Largest force (eV/Å) |
| --- | --- | --- | --- | --- | --- | --- | --- | --- | --- |
| Our DFT code | r2scan+rvv10 (spin) | 500 | Li4Fe2Sn1Br14 | 25.728 | 38 | −54930.90408 | 2.5727 3.9244 | −0.102 | 0.0021 |
| Our DFT code | r2scan+rvv10 (spin) | 500 | Li4Fe2Sn1Br14 | 25.986 | 38 | −54930.89231 | 2.4756 3.8224 | −0.334 | 0.0006 |
| Our DFT code | r2scan+rvv10 (spin) | 500 | Li4Fe2Sn1Br14 | 25.986 | 38 | −54930.89680 | 2.4645 3.8244 | −0.236 | 0.0019 |
| Our DFT code | r2scan+rvv10 (spin) | 500 | Li4Fe2Sn1Br14 | 25.986 | 38 | −54930.89557 | 2.4628 3.8287 | −0.283 | 0.0017 |
| Our DFT code | r2scan+rvv10 (spin) | 500 | Li4Fe2Sn1Br14 | 25.728 | 38 | −54930.89995 | 2.5807 3.9314 | −0.160 | 0.0019 |
| Our DFT code | r2scan+rvv10 (spin) | 500 | Li4Fe2Sn1Br14 | 25.728 | 38 | −54930.89888 | 2.5827 3.9257 | −0.096 | 0.0013 |
| Our DFT code | r2scan+rvv10 (spin) | 500 | Li4Fe2Sn1Br14 | 25.728 | 38 | −54930.90104 | 2.5722 3.9256 | −0.095 | 0.0012 |
| Our DFT code | r2scan+rvv10 (spin) | 500 | Li4Fe2Sn1Br14 | 25.218 | 38 | −54930.89957 | 2.7944 4.1301 | 0.250 | 0.0025 |
| Our DFT code | r2scan+rvv10 (spin) | 500 | Li4Fe2Sn1Br14 | 26.248 | 38 | −54930.88659 | 2.3596 3.7244 | −0.398 | 0.0020 |
| Our DFT code | r2scan+rvv10 (spin) | 500 | Li4Fe2Sn1Br14 | 25.218 | 38 | −54930.89956 | 2.7944 4.1299 | 0.252 | 0.0025 |
| Our DFT code | r2scan+rvv10 (spin) | 500 | Li4Fe2Sn1Br14 | 26.248 | 38 | −54930.88660 | 2.3595 3.7245 | −0.401 | 0.0020 |
| Our DFT code | r2scan+rvv10 (spin) | 500 | Li4Fe2Sn1Br14 | 25.218 | 38 | −54930.87277 | 2.8743 4.0993 | 0.321 | 0.0524 |
| Our DFT code | r2scan+rvv10 (spin) | 500 | Li4Fe2Sn1Br14 | 25.728 | 38 | −54930.87921 | 2.6466 3.8951 | −0.038 | 0.0508 |
| Our DFT code | r2scan+rvv10 (spin) | 500 | Li4Fe2Sn1Br14 | 26.248 | 38 | −54930.86331 | 2.4258 3.6964 | −0.341 | 0.0493 |
